# A shear to the peak of the stress for F2-1: Y12ZnSn4

Its self-consistent runs, the preliminary ones and those for corrections included. Energies and band edges depend on the cutoff and k-points, and different programs and functionals share no zero
| Program | Functional | Cutoff (eV) | Cell | Å³/atom | k-points | Energy (eV) | Pressure (GPa) | Largest force (eV/Å) |
| --- | --- | --- | --- | --- | --- | --- | --- | --- |
| Our DFT code | r2scan+rvv10 | 500 | Y24Zn2Sn8 | 29.112 | 15 | −147559.11690 | 0.002 | 0.0034 |
| Our DFT code | r2scan+rvv10 | 500 | Y24Zn2Sn8 | 29.112 | 32 | −147559.11318 | 0.004 | 0.0055 |
| Our DFT code | r2scan+rvv10 | 500 | Y24Zn2Sn8 | 29.112 | 24 | −147559.09888 | 0.014 | 0.0006 |
| Our DFT code | r2scan+rvv10 | 500 | Y24Zn2Sn8 | 29.403 | 24 | −147559.07081 | −0.513 | 0.0015 |
| Our DFT code | r2scan+rvv10 | 500 | Y24Zn2Sn8 | 29.403 | 24 | −147559.07025 | −0.551 | 0.0005 |
| Our DFT code | r2scan+rvv10 | 500 | Y24Zn2Sn8 | 29.403 | 24 | −147559.07790 | −0.506 | 0.0011 |
| Our DFT code | r2scan+rvv10 | 500 | Y24Zn2Sn8 | 29.121 | 24 | −147559.09931 | 0.001 | 0.0011 |
| Our DFT code | r2scan+rvv10 | 500 | Y24Zn2Sn8 | 29.149 | 24 | −147558.88440 | 0.044 | 0.0012 |
| Our DFT code | r2scan+rvv10 | 500 | Y24Zn2Sn8 | 29.178 | 24 | −147558.88634 | −0.003 | 0.0007 |
| Our DFT code | r2scan+rvv10 | 500 | Y24Zn2Sn8 | 29.251 | 24 | −147558.30241 | 0.137 | 0.0008 |
| Our DFT code | r2scan+rvv10 | 500 | Y24Zn2Sn8 | 29.331 | 24 | −147558.31336 | 0.017 | 0.0013 |
| Our DFT code | r2scan+rvv10 | 500 | Y24Zn2Sn8 | 29.341 | 24 | −147558.31406 | −0.001 | 0.0021 |
| Our DFT code | r2scan+rvv10 | 500 | Y24Zn2Sn8 | 29.496 | 24 | −147557.57244 | 0.009 | 0.0011 |
| Our DFT code | r2scan+rvv10 | 500 | Y24Zn2Sn8 | 29.497 | 24 | −147557.58313 | 0.009 | 0.0011 |
| Our DFT code | r2scan+rvv10 | 500 | Y24Zn2Sn8 | 29.503 | 24 | −147557.58493 | 0.002 | 0.0009 |
| Our DFT code | r2scan+rvv10 | 500 | Y24Zn2Sn8 | 29.658 | 24 | −147556.69788 | −0.042 | 0.0018 |
| Our DFT code | r2scan+rvv10 | 500 | Y24Zn2Sn8 | 29.626 | 24 | −147556.68945 | −0.021 | 0.0006 |
| Our DFT code | r2scan+rvv10 | 500 | Y24Zn2Sn8 | 29.604 | 24 | −147556.68036 | 0.000 | 0.0007 |
| Our DFT code | r2scan+rvv10 | 500 | Y24Zn2Sn8 | 29.701 | 24 | −147555.57938 | 0.034 | 0.0082 |
| Our DFT code | r2scan+rvv10 | 500 | Y24Zn2Sn8 | 29.697 | 24 | −147555.55468 | −0.020 | 0.0085 |
| Our DFT code | r2scan+rvv10 | 500 | Y24Zn2Sn8 | 29.647 | 24 | −147555.51969 | −0.055 | 0.0031 |
| Our DFT code | r2scan+rvv10 | 500 | Y24Zn2Sn8 | 29.377 | 24 | −147555.68158 | −0.262 | 0.0084 |
| Our DFT code | r2scan+rvv10 | 500 | Y24Zn2Sn8 | 29.044 | 24 | −147555.40844 | 0.249 | 0.0095 |
| Our DFT code | r2scan+rvv10 | 500 | Y24Zn2Sn8 | 29.189 | 24 | −147555.76958 | −0.053 | 0.0066 |
| Our DFT code | r2scan+rvv10 | 500 | Y24Zn2Sn8 | 29.141 | 24 | −147555.79501 | −0.021 | 0.0073 |
| Our DFT code | r2scan+rvv10 | 500 | Y24Zn2Sn8 | 29.120 | 24 | −147555.79169 | −0.010 | 0.0030 |
| Our DFT code | r2scan+rvv10 | 500 | Y24Zn2Sn8 | 29.554 | 24 | −147557.15638 | 0.003 | 0.0011 |
| Our DFT code | r2scan+rvv10 | 500 | Y24Zn2Sn8 | 29.558 | 24 | −147557.16029 | 0.004 | 0.0008 |
| Our DFT code | r2scan+rvv10 | 500 | Y24Zn2Sn8 | 29.377 | 24 | −147556.21213 | −0.363 | 0.0081 |
| Our DFT code | r2scan+rvv10 | 500 | Y24Zn2Sn8 | 29.035 | 24 | −147556.19512 | 0.057 | 0.0041 |
| Our DFT code | r2scan+rvv10 | 500 | Y24Zn2Sn8 | 29.088 | 24 | −147556.23539 | −0.030 | 0.0115 |
| Our DFT code | r2scan+rvv10 | 500 | Y24Zn2Sn8 | 29.070 | 24 | −147556.23494 | −0.003 | 0.0135 |
| Our DFT code | r2scan+rvv10 | 500 | Y24Zn2Sn8 | 29.581 | 24 | −147556.92654 | 0.001 | 0.0007 |
| Our DFT code | r2scan+rvv10 | 500 | Y24Zn2Sn8 | 29.351 | 24 | −147556.40992 | −0.330 | 0.0062 |
| Our DFT code | r2scan+rvv10 | 500 | Y24Zn2Sn8 | 29.014 | 24 | −147556.41031 | 0.052 | 0.0096 |
| Our DFT code | r2scan+rvv10 | 500 | Y24Zn2Sn8 | 29.069 | 24 | −147556.45420 | −0.032 | 0.0040 |
| Our DFT code | r2scan+rvv10 | 500 | Y24Zn2Sn8 | 29.048 | 24 | −147556.45443 | −0.001 | 0.0084 |
